# Phonons of Au in DFT: Dy3Au4F13

Calculated with VASP (r²SCAN+rVV10) and phonopy.

## The displacements

| Run | Atom | Displacement (Å) | Energy above the undisplaced cell (meV) | Restoring force over displacement (eV/Å²) | Electronic steps |
| --- | --- | --- | --- | --- | --- |
| 1 | Au 1 | −0.0047 −0.0189 −0.0047 | 1.23 | 6.080 | 9 |
| 2 | Au 1 | 0.0047 0.0189 0.0047 | 1.23 | 6.103 | 9 |

## The run that the report quotes

```
DAV:   3    -0.133454559903E+04   -0.18280E-01   -0.39256E-01 22796   0.296E+00    0.123E+00
DAV:   4    -0.133452301640E+04    0.22583E-01   -0.93340E-02 22792   0.198E+00    0.185E-01
DAV:   5    -0.133452383312E+04   -0.81672E-03   -0.37565E-03 22934   0.471E-01    0.103E-01
DAV:   6    -0.133452396319E+04   -0.13007E-03   -0.23660E-04 24232   0.104E-01    0.297E-02
DAV:   7    -0.133452399073E+04   -0.27538E-04   -0.19019E-05 19968   0.285E-02    0.104E-02
DAV:   8    -0.133452399487E+04   -0.41371E-05   -0.12908E-06  8888   0.113E-02    0.751E-03
DAV:   9    -0.133452399512E+04   -0.25792E-06   -0.10597E-06  8120   0.749E-03
   1 F= -.13345240E+04 E0= -.13345023E+04  d E =-.434809E-01
```

```
  FREE ENERGIE OF THE ION-ELECTRON SYSTEM (eV)
  ---------------------------------------------------
  free  energy   TOTEN  =     -1334.52399512 eV

  energy  without entropy=    -1334.48051421  energy(sigma->0) =    -1334.50225467
 POSITION                                       TOTAL-FORCE (eV/Angst)
 -----------------------------------------------------------------------------------
     -6.14942      0.01886      0.00471        -0.027092     -0.115928     -0.027092
     -6.15414      2.05138      2.05138        -0.001949      0.023516      0.027302
     -2.05138    -10.25690      2.05138         0.000036     -0.000800     -0.001634
     -2.05138     -8.20552      4.10276        -0.000064      0.001438     -0.000064
     -2.05138      0.00000      0.00000         0.000388     -0.000865     -0.000008
     -4.10276      0.00000      2.05138         0.009497     -0.007897      0.009497
     -6.15414     -6.15414      2.05138        -0.000031     -0.001205      0.000853
     -6.15414     -4.10276      4.10276        -0.000959      0.011930     -0.017645
     -6.15414      4.10276      0.00000         0.000216      0.005241      0.000216
     -2.05138     -8.20552     -0.00000         0.024798      0.021928     -0.001488
     -4.10276     -8.20552      2.05138        -0.000702      0.000504     -0.000702
     -4.10276     -6.15414      4.10276        -0.000455     -0.006734     -0.000649
     -4.10276      2.05138      0.00000         0.027302      0.023516     -0.001949
     -6.15414     -4.10276     -0.00000         0.000086      0.005245      0.000086
     -6.15414     -2.05138      2.05138        -0.000681      0.011644     -0.016443
     -4.10276     -6.15414     -0.00000         0.000853     -0.001205     -0.000031
     -4.10276     -4.10276      2.05138        -0.000163      0.000977     -0.000163
     -4.10276     -2.05138      4.10276         0.000507     -0.000864     -0.001996
     -2.05138     -6.15414      2.05138        -0.000649     -0.006734     -0.000455
     -2.05138     -4.10276      4.10276        -0.000848      0.000618     -0.000848
     -4.10276    -10.25690      4.10276        -0.001634     -0.000800      0.000036
     -6.15414      0.00000      4.10276        -0.000008     -0.000865      0.000388
     -2.05138    -12.30827      4.10276         0.009123     -0.007299      0.009123
     -2.05138     -4.10276     -0.00000        -0.017645      0.011930     -0.000959
     -6.15414     -8.20552      4.10276        -0.001488      0.021928      0.024798
     -4.10276     -2.05138     -0.00000        -0.016443      0.011644     -0.000681
     -2.05138     -2.05138      2.05138        -0.001996     -0.000864      0.000507
 -----------------------------------------------------------------------------------
    total drift:                                0.000387      0.000217      0.000387
```

## Frequencies at the wave vectors that the supercell holds, in THz

(0.333, 0.333, 0.333): 1.43 1.43 3.74

(0.111, 0.111, 0.444): 1.51 1.83 4.00

(0.111, −0.222, −0.222): 1.73 1.73 3.52

(0.333, −0.333, 0.000): 2.00 3.40 3.49

(0.444, −0.222, 0.444): 2.21 2.90 3.95

Further known sources of error: the electrons' incomplete convergence; the form of the fit or interpolation.
